# A shear to the peak of the stress for F2-14: Mn5Co3F26

Its self-consistent runs, the preliminary ones and those for corrections included. Energies and band edges depend on the cutoff and k-points, and different programs and functionals share no zero
| Program | Functional | Cutoff (eV) | Cell | Å³/atom | k-points | Energy (eV) | Pressure (GPa) | Largest force (eV/Å) |
| --- | --- | --- | --- | --- | --- | --- | --- | --- |
| Our DFT code | r2scan+rvv10 (spin) | 500 | Co3Mn5F26 | 11.655 | 16 | −55962.90605 | −0.113 | 0.2679 |
| Our DFT code | r2scan+rvv10 (spin) | 500 | Co3Mn5F26 | 11.480 | 26 | −55962.94450 | −0.001 | 0.0005 |
| Our DFT code | r2scan+rvv10 (spin) | 500 | Co3Mn5F26 | 11.480 | 52 | −55962.94461 | −0.001 | 0.0011 |
| Our DFT code | r2scan+rvv10 (spin) | 500 | Co3Mn5F26 | 11.480 | 50 | −55962.94118 | 0.004 | 0.0013 |
| Our DFT code | r2scan+rvv10 (spin) | 500 | Co3Mn5F26 | 11.595 | 50 | −55962.92705 | −0.520 | 0.0016 |
| Our DFT code | r2scan+rvv10 (spin) | 500 | Co3Mn5F26 | 11.595 | 50 | −55962.93239 | −0.383 | 0.0008 |
| Our DFT code | r2scan+rvv10 (spin) | 500 | Co3Mn5F26 | 11.595 | 50 | −55962.93371 | −0.263 | 0.0014 |
| Our DFT code | r2scan+rvv10 (spin) | 500 | Co3Mn5F26 | 11.480 | 50 | −55962.93153 | 0.021 | 0.0017 |
| Our DFT code | r2scan+rvv10 (spin) | 500 | Co3Mn5F26 | 11.480 | 50 | −55962.93828 | 0.004 | 0.0018 |
| Our DFT code | r2scan+rvv10 (spin) | 500 | Co3Mn5F26 | 11.488 | 50 | −55962.94130 | −0.001 | 0.0009 |
| Our DFT code | r2scan+rvv10 (spin) | 500 | Co3Mn5F26 | 11.487 | 50 | −55962.94131 | −0.001 | 0.0007 |
| Our DFT code | r2scan+rvv10 (spin) | 500 | Co3Mn5F26 | 11.508 | 50 | −55962.90184 | 0.128 | 0.0009 |
| Our DFT code | r2scan+rvv10 (spin) | 500 | Co3Mn5F26 | 11.580 | 50 | −55962.90370 | −0.050 | 0.0017 |
| Our DFT code | r2scan+rvv10 (spin) | 500 | Co3Mn5F26 | 11.564 | 50 | −55962.90386 | −0.006 | 0.0009 |
| Our DFT code | r2scan+rvv10 (spin) | 500 | Co3Mn5F26 | 11.562 | 50 | −55962.90387 | 0.012 | 0.0022 |
| Our DFT code | r2scan+rvv10 (spin) | 500 | Co3Mn5F26 | 11.563 | 50 | −55962.90386 | −0.003 | 0.0019 |
| Our DFT code | r2scan+rvv10 (spin) | 500 | Co3Mn5F26 | 11.563 | 50 | −55962.90386 | 0.002 | 0.0017 |
| Our DFT code | r2scan+rvv10 (spin) | 500 | Co3Mn5F26 | 11.563 | 50 | −55962.90386 | −0.000 | 0.0008 |
| Our DFT code | r2scan+rvv10 (spin) | 500 | Co3Mn5F26 | 11.494 | 50 | −55962.93210 | 0.017 | 0.0017 |
| Our DFT code | r2scan+rvv10 (spin) | 500 | Co3Mn5F26 | 11.504 | 50 | −55962.93214 | −0.009 | 0.0005 |
| Our DFT code | r2scan+rvv10 (spin) | 500 | Co3Mn5F26 | 11.501 | 50 | −55962.93213 | 0.001 | 0.0010 |
| Our DFT code | r2scan+rvv10 (spin) | 500 | Co3Mn5F26 | 11.515 | 50 | −55962.91865 | 0.025 | 0.0016 |
| Our DFT code | r2scan+rvv10 (spin) | 500 | Co3Mn5F26 | 11.524 | 50 | −55962.91874 | 0.005 | 0.0004 |
| Our DFT code | r2scan+rvv10 (spin) | 500 | Co3Mn5F26 | 11.527 | 50 | −55962.91876 | −0.004 | 0.0013 |
| Our DFT code | r2scan+rvv10 (spin) | 500 | Co3Mn5F26 | 11.526 | 50 | −55962.91876 | 0.002 | 0.0006 |
| Our DFT code | r2scan+rvv10 (spin) | 500 | Co3Mn5F26 | 11.526 | 50 | −55962.91876 | −0.000 | 0.0011 |
| Our DFT code | r2scan+rvv10 (spin) | 500 | Co3Mn5F26 | 11.550 | 50 | −55962.90373 | 0.028 | 0.0020 |
| Our DFT code | r2scan+rvv10 (spin) | 500 | Co3Mn5F26 | 11.556 | 50 | −55962.90384 | 0.017 | 0.0022 |
| Our DFT code | r2scan+rvv10 (spin) | 500 | Co3Mn5F26 | 11.560 | 50 | −55962.90387 | −0.004 | 0.0015 |
| Our DFT code | r2scan+rvv10 (spin) | 500 | Co3Mn5F26 | 11.560 | 50 | −55962.90387 | 0.005 | 0.0007 |
| Our DFT code | r2scan+rvv10 (spin) | 500 | Co3Mn5F26 | 11.561 | 50 | −55962.90387 | 0.004 | 0.0006 |
| Our DFT code | r2scan+rvv10 (spin) | 500 | Co3Mn5F26 | 11.561 | 50 | −55962.90387 | −0.000 | 0.0017 |
| Our DFT code | r2scan+rvv10 (spin) | 500 | Co3Mn5F26 | 11.596 | 50 | −55962.88948 | −0.009 | 0.0023 |
| Our DFT code | r2scan+rvv10 (spin) | 500 | Co3Mn5F26 | 11.592 | 50 | −55962.88957 | 0.006 | 0.0013 |
| Our DFT code | r2scan+rvv10 (spin) | 500 | Co3Mn5F26 | 11.592 | 50 | −55962.88956 | 0.000 | 0.0016 |
| Our DFT code | r2scan+rvv10 (spin) | 500 | Co3Mn5F26 | 11.577 | 50 | −55962.89665 | 0.006 | 0.0020 |
| Our DFT code | r2scan+rvv10 (spin) | 500 | Co3Mn5F26 | 11.578 | 50 | −55962.89666 | 0.004 | 0.0009 |
| Our DFT code | r2scan+rvv10 (spin) | 500 | Co3Mn5F26 | 11.579 | 50 | −55962.89666 | −0.008 | 0.0017 |
| Our DFT code | r2scan+rvv10 (spin) | 500 | Co3Mn5F26 | 11.578 | 50 | −55962.89666 | 0.003 | 0.0010 |
| Our DFT code | r2scan+rvv10 (spin) | 500 | Co3Mn5F26 | 11.578 | 50 | −55962.89666 | 0.000 | 0.0007 |
